# A search for the full decomposition for S192: CaSm5Po4P3

Its self-consistent runs, the preliminary ones and those for corrections included. Energies and band edges depend on the program, functional, cutoff and k-points. VASP's pressures are less well converged than its energies
| Program | Functional | Cutoff (eV) | Cell | Å³/atom | k-points | Energy (eV) | Pressure (GPa) | Largest force (eV/Å) |
| --- | --- | --- | --- | --- | --- | --- | --- | --- |
| VASP | r2scan+rvv10 (spin) | 500 | Ca1Po1 | 34.998 | 8 | −73.74196 |  | 0.0000 |
| VASP | r2scan+rvv10 | 600 | Ca1Po1 | 34.303 | 8 | −73.75311 | 0.110 | 0.0000 |
| VASP | r2scan+rvv10 | 600 | Ca1Po1 | 34.303 | 20 | −73.77820 | −0.017 | 0.0000 |
| VASP | r2scan+rvv10 (spin, 4f in the core) | 500 | Sm4Po10 | 34.760 | 9 | −720.53713 |  | 0.3759 |
| VASP | r2scan+rvv10 (4f in the core) | 600 | Sm4Po10 | 33.515 | 9 | −720.71475 | 0.008 | 0.0084 |
| VASP | r2scan+rvv10 (4f in the core) | 600 | Sm4Po10 | 33.515 | 36 | −720.82218 | −0.042 | 0.1371 |
| VASP | r2scan+rvv10 (spin, 4f in the core) | 500 | Ca1Sm2Po4 | 37.596 | 10 | −315.79122 |  | 0.3014 |
| VASP | r2scan+rvv10 (4f in the core) | 600 | Ca1Sm2Po4 | 37.821 | 10 | −315.84702 | −0.001 | 0.0035 |
| VASP | r2scan+rvv10 (4f in the core) | 600 | Ca1Sm2Po4 | 37.821 | 36 | −315.99578 | −0.251 | 0.0109 |
| VASP | r2scan+rvv10 (4f in the core) | 600 | Ca1Sm2Po4 | 37.821 | 28 | −315.99528 | −0.251 | 0.0107 |
| VASP | r2scan+rvv10 (spin, 4f in the core) | 500 | P6Po2Sm8 | 26.478 | 5 | −435.04980 |  | 0.3119 |
| VASP | r2scan+rvv10 (4f in the core) | 600 | P6Po2Sm8 | 26.295 | 5 | −435.10162 | 0.016 | 0.0079 |
| VASP | r2scan+rvv10 (spin, 4f in the core) | 500 | P6Po2Sm8 | 26.295 | 20 | −435.24084 |  | 0.0842 |
| VASP | r2scan+rvv10 (4f in the core) | 500 | P6Po2Sm8 | 26.295 | 20 | −435.24084 |  | 0.0824 |
| VASP | r2scan+rvv10 (4f in the core) | 600 | P6Po2Sm8 | 26.295 | 28 | −435.24898 | −0.010 | 0.0672 |
| VASP | r2scan+rvv10 (spin, 4f in the core) | 500 | Ca2Sm3Po6 | 37.054 | 8 | −480.70213 |  | 0.0879 |
| VASP | r2scan+rvv10 (4f in the core) | 600 | Ca2Sm3Po6 | 35.686 | 10 | −480.88754 | −0.004 | 0.0162 |
| VASP | r2scan+rvv10 (4f in the core) | 600 | Ca2Sm3Po6 | 35.686 | 39 | −480.85935 | 0.030 | 0.0168 |
| VASP | r2scan+rvv10 (spin, 4f in the core) | 500 | Sm8P8Po8 | 26.945 | 6 | −805.06846 |  | 0.6724 |
| VASP | r2scan+rvv10 (4f in the core) | 600 | Sm8P8Po8 | 26.917 | 6 | −805.39613 | 0.016 | 0.0296 |
| VASP | r2scan+rvv10 (4f in the core) | 600 | Sm8P8Po8 | 26.917 | 22 | −805.42006 | 0.009 | 0.0400 |
| VASP | r2scan+rvv10 (spin, 4f in the core) | 500 | Sm8P8Po8 | 26.917 | 16 | −805.37754 |  | 0.0393 |
| VASP | r2scan+rvv10 (4f in the core) | 500 | Sm8P8Po8 | 26.917 | 16 | −805.37754 |  | 0.0398 |
| VASP | r2scan+rvv10 (4f in the core) | 600 | Sm8P8Po8 | 26.917 | 27 | −805.41850 | 0.020 | 0.0361 |
| VASP | r2scan+rvv10 (spin, 4f in the core) | 500 | P2Sm3Po1 | 27.091 | 7 | −175.44936 |  | 0.5604 |
| VASP | r2scan+rvv10 (4f in the core) | 600 | P2Sm3Po1 | 26.915 | 10 | −175.48736 | −0.012 | 0.0027 |
| VASP | r2scan+rvv10 (spin, 4f in the core) | 500 | P2Sm3Po1 | 26.915 | 19 | −175.51288 |  | 0.1064 |
| VASP | r2scan+rvv10 (4f in the core) | 500 | P2Sm3Po1 | 26.915 | 19 | −175.51288 |  | 0.1045 |
| VASP | r2scan+rvv10 (4f in the core) | 600 | P2Sm3Po1 | 26.915 | 50 | −175.53329 | −0.048 | 0.0957 |
| VASP | r2scan+rvv10 (spin, 4f in the core) | 500 | Sm4Po8 | 32.878 | 8 | −602.37944 |  | 0.7345 |
| VASP | r2scan+rvv10 (4f in the core) | 600 | Sm4Po8 | 32.754 | 10 | −602.80532 | −0.027 | 0.0142 |
| VASP | r2scan+rvv10 (spin, 4f in the core) | 500 | Sm4Po8 | 32.754 | 20 | −602.57513 |  | 0.0454 |
| VASP | r2scan+rvv10 (4f in the core) | 500 | Sm4Po8 | 32.754 | 20 | −602.57513 |  | 0.0462 |
| VASP | r2scan+rvv10 (4f in the core) | 600 | Sm4Po8 | 32.754 | 28 | −602.59196 | 0.090 | 0.0674 |
| VASP | r2scan+rvv10 (spin, 4f in the core) | 500 | Sm2Po1P1 | 28.692 | 8 | −133.30987 |  | 0.5239 |
| VASP | r2scan+rvv10 (4f in the core) | 600 | Sm2Po1P1 | 28.274 | 10 | −133.35822 | 0.003 | 0.0029 |
| VASP | r2scan+rvv10 (spin, 4f in the core) | 500 | Sm2Po1P1 | 28.274 | 35 | −133.36045 |  | 0.0420 |
| VASP | r2scan+rvv10 (4f in the core) | 500 | Sm2Po1P1 | 28.274 | 35 | −133.36045 |  | 0.0420 |
| VASP | r2scan+rvv10 (4f in the core) | 600 | Sm2Po1P1 | 28.274 | 132 | −133.36176 | 0.023 | 0.0550 |
| VASP | r2scan+rvv10 (spin, 4f in the core) | 500 | Sm8Po12 | 34.213 | 6 | −969.17163 |  | 0.0949 |
| VASP | r2scan+rvv10 (4f in the core) | 600 | Sm8Po12 | 33.945 | 8 | −969.32687 | −0.016 | 0.0301 |
| VASP | r2scan+rvv10 (spin, 4f in the core) | 500 | Sm8Po12 | 33.945 | 15 | −969.31207 |  | 0.0536 |
| VASP | r2scan+rvv10 (4f in the core) | 500 | Sm8Po12 | 33.945 | 15 | −969.31207 |  | 0.0531 |
| VASP | r2scan+rvv10 (4f in the core) | 600 | Sm8Po12 | 33.945 | 24 | −969.37656 | 0.001 | 0.0523 |
| VASP | r2scan+rvv10 (spin, 4f in the core) | 500 | Ca2Sm4Po8 | 33.331 | 5 | −631.60295 |  | 0.0773 |
| VASP | r2scan+rvv10 (4f in the core) | 600 | Ca2Sm4Po8 | 32.711 | 4 | −631.59483 | −0.015 | 0.0074 |
| VASP | r2scan+rvv10 (4f in the core) | 600 | Ca2Sm4Po8 | 32.711 | 9 | −631.71239 | −0.024 | 0.0215 |
| VASP | r2scan+rvv10 (spin, 4f in the core) | 500 | Sm8Po12 | 38.724 | 4 | −969.09400 |  | 0.3369 |
| VASP | r2scan+rvv10 (4f in the core) | 600 | Sm8Po12 | 38.600 | 4 | −969.30859 | −0.012 | 0.0141 |
| VASP | r2scan+rvv10 (4f in the core) | 600 | Sm8Po12 | 38.600 | 18 | −969.31090 | −0.016 | 0.0277 |
| VASP | r2scan+rvv10 (4f in the core) | 600 | Sm8Po12 | 38.600 | 11 | −969.31038 | −0.016 | 0.0274 |
| VASP | r2scan+rvv10 (spin, 4f in the core) | 500 | Ca1Sm11 | 33.111 | 6 | −335.59292 |  | 0.0752 |
| VASP | r2scan+rvv10 (spin, 4f in the core) | 600 | Ca1Sm11 | 33.956 | 8 | −335.67815 | 0.023 | 0.0042 |
| VASP | r2scan+rvv10 (spin, 4f in the core) | 600 | Ca1Sm11 | 33.957 | 8 | −335.67818 | 0.021 | 0.0043 |
| VASP | r2scan+rvv10 (spin, 4f in the core) | 500 | Ca1Sm11 | 33.956 | 15 | −335.66842 |  | 0.0462 |
| VASP | r2scan+rvv10 (4f in the core) | 500 | Ca1Sm11 | 33.956 | 15 | −335.67092 |  | 0.0439 |
| VASP | r2scan+rvv10 (4f in the core) | 600 | Ca1Sm11 | 33.956 | 24 | −335.65292 | −0.053 | 0.0126 |
| VASP | r2scan+rvv10 (spin, 4f in the core) | 500 | Ca1Sm4 | 34.568 | 5 | −129.40465 |  | 0.0591 |
| VASP | r2scan+rvv10 (spin, 4f in the core) | 600 | Ca1Sm4 | 35.237 | 8 | −129.52928 | −0.004 | 0.0070 |
| VASP | r2scan+rvv10 (4f in the core) | 500 | Ca1Sm4 | 35.237 | 21 | −129.41180 |  | 0.1062 |
| VASP | r2scan+rvv10 (spin, 4f in the core) | 500 | Ca1Sm4 | 35.237 | 21 | −129.50611 |  | 0.0266 |
| VASP | r2scan+rvv10 (spin, 4f in the core) | 500 | Ca1Sm4 | 35.237 | 21 | −129.41204 |  | 0.1083 |
| VASP | r2scan+rvv10 (spin, 4f in the core) | 500 | Ca2Sm8 | 35.237 | 31 | −258.83109 |  | 0.1011 |
| VASP | r2scan+rvv10 (spin, 4f in the core) | 500 | Ca1Sm4 | 35.237 | 28 | −129.50406 |  | 0.0389 |
| VASP | r2scan+rvv10 (spin, 4f in the core) | 600 | Ca1Sm4 | 35.237 | 33 | −129.50522 | 0.045 | 0.0388 |
